# A comparison of methods: Cs16ScGaFeCoH28 (part 2 of 2)

The nominal charges in Cs16ScGaFeCoH28 are Cs +1, Sc +3, Ga +3, Fe +3, Co +3 and H -1.

VASP's OUTCAR for Fe, relaxed in r2SCAN+D4
  FREE ENERGIE OF THE ION-ELECTRON SYSTEM (eV)
  ---------------------------------------------------
  free  energy   TOTEN  =       -15.7803361647 eV
  energy  without entropy=      -15.7763550565  energy(sigma->0) =      -15.77834561
  Edisp (eV):   -0.11755
  in kB     -58.73178   -58.73178   -58.73178    -0.00000    -0.00000    -0.00000
  external pressure =      -58.73 kB  Pullay stress =        0.00 kB
 VOLUME and BASIS-vectors are now :
 -----------------------------------------------------------------------------
  energy-cutoff  :      600.00
  volume of cell :       11.60
      direct lattice vectors                 reciprocal lattice vectors
    -1.425970316  1.425970316  1.425970316    -0.000000000  0.350638435  0.350638435
     1.425970316 -1.425970316  1.425970316     0.350638435 -0.000000000  0.350638435
     1.425970316  1.425970316 -1.425970316     0.350638435  0.350638435 -0.000000000
  length of vectors
     2.469853037  2.469853037  2.469853037     0.495877630  0.495877630  0.495877630

VASP's OUTCAR for ScH3, relaxed in r2SCAN+D3(BJ)
  FREE ENERGIE OF THE ION-ELECTRON SYSTEM (eV)
  ---------------------------------------------------
  free  energy   TOTEN  =      -161.8334713483 eV
  energy  without entropy=     -161.8334713483  energy(sigma->0) =     -161.83347135
 Edisp (eV)   -2.06871
  in kB      -9.58312    -9.58312   -10.58660     0.00001     0.00000     0.00000
  external pressure =       -9.92 kB  Pullay stress =        0.00 kB
 VOLUME and BASIS-vectors are now :
 -----------------------------------------------------------------------------
  energy-cutoff  :      600.00
  volume of cell :      174.64
      direct lattice vectors                 reciprocal lattice vectors
     5.773205403 -0.000000000  0.000000000     0.173214000  0.100005149  0.000000000
    -2.886602701  4.999742540  0.000000000     0.000000000  0.200010299  0.000000000
     0.000000000  0.000000000  6.050268792     0.000000000  0.000000000  0.165281913
  length of vectors
     5.773205403  5.773205403  6.050268792     0.200010299  0.200010299  0.165281913

VASP's OUTCAR for ScH3, relaxed in r2SCAN+D4
  FREE ENERGIE OF THE ION-ELECTRON SYSTEM (eV)
  ---------------------------------------------------
  free  energy   TOTEN  =      -161.5676844735 eV
  energy  without entropy=     -161.5676844735  energy(sigma->0) =     -161.56768447
  Edisp (eV):   -1.79832
  in kB      -9.70685    -9.70685   -10.74187     0.00001     0.00000    -0.00000
  external pressure =      -10.05 kB  Pullay stress =        0.00 kB
 VOLUME and BASIS-vectors are now :
 -----------------------------------------------------------------------------
  energy-cutoff  :      600.00
  volume of cell :      175.21
      direct lattice vectors                 reciprocal lattice vectors
     5.779127848 -0.000000000  0.000000000     0.173036490  0.099902664  0.000000000
    -2.889563924  5.004871528  0.000000000     0.000000000  0.199805329  0.000000000
     0.000000000  0.000000000  6.057569052     0.000000000  0.000000000  0.165082724
  length of vectors
     5.779127848  5.779127848  6.057569052     0.199805329  0.199805329  0.165082724

VASP's OUTCAR for CsGaH4, relaxed in r2SCAN+D3(BJ)
  FREE ENERGIE OF THE ION-ELECTRON SYSTEM (eV)
  ---------------------------------------------------
  free  energy   TOTEN  =      -215.4932894730 eV
  energy  without entropy=     -215.4932894730  energy(sigma->0) =     -215.49328947
 Edisp (eV)   -0.99800
  in kB      -2.52968    -2.97619    -2.44251     0.00000     0.00000     0.00000
  external pressure =       -2.65 kB  Pullay stress =        0.00 kB
 VOLUME and BASIS-vectors are now :
 -----------------------------------------------------------------------------
  energy-cutoff  :      600.00
  volume of cell :      447.11
      direct lattice vectors                 reciprocal lattice vectors
     0.000000000  5.775107528  0.000000000     0.000000000  0.173156949  0.000000000
     0.000000000  0.000000000  7.836269248     0.000000000  0.000000000  0.127611746
     9.879670312  0.000000000  0.000000000     0.101217952  0.000000000  0.000000000
  length of vectors
     5.775107528  7.836269248  9.879670312     0.173156949  0.127611746  0.101217952

VASP's OUTCAR for CsGaH4, relaxed in r2SCAN+D4
  FREE ENERGIE OF THE ION-ELECTRON SYSTEM (eV)
  ---------------------------------------------------
  free  energy   TOTEN  =      -215.3050377159 eV
  energy  without entropy=     -215.3050377159  energy(sigma->0) =     -215.30503772
  Edisp (eV):   -0.80147
  in kB      -3.44188    -3.48246    -3.31387     0.00000     0.00000     0.00000
  external pressure =       -3.41 kB  Pullay stress =        0.00 kB
 VOLUME and BASIS-vectors are now :
 -----------------------------------------------------------------------------
  energy-cutoff  :      600.00
  volume of cell :      451.52
      direct lattice vectors                 reciprocal lattice vectors
     0.000000000  5.791531467  0.000000000     0.000000000  0.172665901  0.000000000
     0.000000000  0.000000000  7.867438470     0.000000000  0.000000000  0.127106174
     9.909467061  0.000000000  0.000000000     0.100913600  0.000000000  0.000000000
  length of vectors
     5.791531467  7.867438470  9.909467061     0.172665901  0.127106174  0.100913600

VASP's OUTCAR for H2 gas, relaxed in r2SCAN+D3(BJ)
  FREE ENERGIE OF THE ION-ELECTRON SYSTEM (eV)
  ---------------------------------------------------
  free  energy   TOTEN  =        -6.90710176 eV
  energy  without entropy=       -6.90710176  energy(sigma->0) =       -6.90710176
 Edisp (eV)   -0.00060
  in kB      -0.06120    -0.06067    -0.05795     0.00000     0.00003     0.00007
  external pressure =       -0.06 kB  Pullay stress =        0.00 kB
 VOLUME and BASIS-vectors are now :
 -----------------------------------------------------------------------------
  energy-cutoff  :      600.00
  volume of cell :     1541.11
      direct lattice vectors                 reciprocal lattice vectors
    11.018440000  0.000000000  0.000000000     0.090756949 -0.000000000 -0.000000000
     0.000000000 11.334060000  0.000000000    -0.000000000  0.088229637 -0.000000000
     0.000000000  0.000000000 12.340380000     0.000000000 -0.000000000  0.081034782
  length of vectors
    11.018440000 11.334060000 12.340380000     0.090756949  0.088229637  0.081034782

VASP's OUTCAR for H2 gas, relaxed in r2SCAN+D4
  FREE ENERGIE OF THE ION-ELECTRON SYSTEM (eV)
  ---------------------------------------------------
  free  energy   TOTEN  =        -6.90701610 eV
  energy  without entropy=       -6.90701610  energy(sigma->0) =       -6.90701610
  Edisp (eV):   -0.00051
  in kB      -0.06120    -0.06067    -0.05812     0.00000     0.00004     0.00007
  external pressure =       -0.06 kB  Pullay stress =        0.00 kB
 VOLUME and BASIS-vectors are now :
 -----------------------------------------------------------------------------
  energy-cutoff  :      600.00
  volume of cell :     1541.11
      direct lattice vectors                 reciprocal lattice vectors
    11.018440000  0.000000000  0.000000000     0.090756949 -0.000000000 -0.000000000
     0.000000000 11.334060000  0.000000000    -0.000000000  0.088229637 -0.000000000
     0.000000000  0.000000000 12.340380000     0.000000000 -0.000000000  0.081034782
  length of vectors
    11.018440000 11.334060000 12.340380000     0.090756949  0.088229637  0.081034782

VASP's OUTCAR for H2 gas, relaxed in r2SCAN+rVV10
  FREE ENERGIE OF THE ION-ELECTRON SYSTEM (eV)
  ---------------------------------------------------
  free  energy   TOTEN  =        -6.8166206694 eV
  energy  without entropy=       -6.8166206694  energy(sigma->0) =       -6.81662067
  in kB       -0.0612487     -0.0607115     -0.0563294     -0.0000011     -0.0000455      0.0001158
  external PRESSURE =      -0.0594299 kB  Pullay stress =       0.0000000 kB
 VOLUME and BASIS-vectors are now :
 -----------------------------------------------------------------------------
  energy-cutoff  :      600.00
  volume of cell :     1541.11
      direct lattice vectors                 reciprocal lattice vectors
    11.018440000  0.000000000  0.000000000     0.090756949 -0.000000000 -0.000000000
     0.000000000 11.334060000  0.000000000     0.000000000  0.088229637 -0.000000000
     0.000000000  0.000000000 12.340380000     0.000000000 -0.000000000  0.081034782
  length of vectors
    11.018440000 11.334060000 12.340380000     0.090756949  0.088229637  0.081034782

VASP's OUTCAR for GaFe5, relaxed in r2SCAN+D3(BJ)
  FREE ENERGIE OF THE ION-ELECTRON SYSTEM (eV)
  ---------------------------------------------------
  free  energy   TOTEN  =       -91.3319701157 eV
  energy  without entropy=      -91.3189492033  energy(sigma->0) =      -91.32545966
 Edisp (eV)   -1.03548
  in kB     -53.42819   -51.65736   -49.21349    -0.00000    -0.00000    -1.27727
  external pressure =      -51.43 kB  Pullay stress =        0.00 kB
 VOLUME and BASIS-vectors are now :
 -----------------------------------------------------------------------------
  energy-cutoff  :      600.00
  volume of cell :       70.50
      direct lattice vectors                 reciprocal lattice vectors
    -0.000000000 -4.052790657 -0.000000000    -0.116879568 -0.246743561 -0.082907605
    -4.278011151  2.026395328  0.000145913    -0.233750749  0.000000000  0.080123836
    -1.393722026  2.026395328 -4.066000609    -0.000008388  0.000000000 -0.245939045
  length of vectors
     4.052790657  4.733672724  4.751957499     0.285336450  0.247101683  0.245939046

VASP's OUTCAR for GaFe5, relaxed in r2SCAN+D4
  FREE ENERGIE OF THE ION-ELECTRON SYSTEM (eV)
  ---------------------------------------------------
  free  energy   TOTEN  =       -91.0963001075 eV
  energy  without entropy=      -91.0830951800  energy(sigma->0) =      -91.08969764
  Edisp (eV):   -0.79502
  in kB     -53.04349   -50.57936   -48.42898     0.00000     0.00000    -1.29233
  external pressure =      -50.68 kB  Pullay stress =        0.00 kB
 VOLUME and BASIS-vectors are now :
 -----------------------------------------------------------------------------
  energy-cutoff  :      600.00
  volume of cell :       70.94
      direct lattice vectors                 reciprocal lattice vectors
     0.000000000 -4.060496232 -0.000000000    -0.116600420 -0.246275318 -0.082744904
    -4.288209320  2.030248116  0.000084674    -0.233195992 -0.000000000  0.079971566
    -1.397102972  2.030248116 -4.073933158    -0.000004847  0.000000000 -0.245461374
  length of vectors
     4.060496232  4.744538607  4.761379579     0.284769923  0.246527528  0.245461374

VASP's OUTCAR for ScH2, relaxed in r2SCAN+D3(BJ)
  FREE ENERGIE OF THE ION-ELECTRON SYSTEM (eV)
  ---------------------------------------------------
  free  energy   TOTEN  =       -23.3071819439 eV
  energy  without entropy=      -23.3048516249  energy(sigma->0) =      -23.30601678
 Edisp (eV)   -0.30200
  in kB     -10.08457   -10.08457   -10.08457    -0.00000    -0.00000    -0.00000
  external pressure =      -10.08 kB  Pullay stress =        0.00 kB
 VOLUME and BASIS-vectors are now :
 -----------------------------------------------------------------------------
  energy-cutoff  :      600.00
  volume of cell :       26.50
      direct lattice vectors                 reciprocal lattice vectors
     0.000000000  2.366200694  2.366200694    -0.211309210  0.211309210  0.211309210
     2.366200694  0.000000000  2.366200694     0.211309210 -0.211309210  0.211309210
     2.366200694  2.366200694  0.000000000     0.211309210  0.211309210 -0.211309210
  length of vectors
     3.346313113  3.346313113  3.346313113     0.365998288  0.365998288  0.365998288

VASP's OUTCAR for ScH2, relaxed in r2SCAN+D4
  FREE ENERGIE OF THE ION-ELECTRON SYSTEM (eV)
  ---------------------------------------------------
  free  energy   TOTEN  =       -23.2493154716 eV
  energy  without entropy=      -23.2469787966  energy(sigma->0) =      -23.24814713
  Edisp (eV):   -0.24270
  in kB     -10.27586   -10.27586   -10.27586    -0.00000    -0.00000     0.00000
  external pressure =      -10.28 kB  Pullay stress =        0.00 kB
 VOLUME and BASIS-vectors are now :
 -----------------------------------------------------------------------------
  energy-cutoff  :      600.00
  volume of cell :       26.61
      direct lattice vectors                 reciprocal lattice vectors
     0.000000000  2.369562272  2.369562272    -0.211009437  0.211009437  0.211009437
     2.369562272  0.000000000  2.369562272     0.211009437 -0.211009437  0.211009437
     2.369562272  2.369562272  0.000000000     0.211009437  0.211009437 -0.211009437
  length of vectors
     3.351067102  3.351067102  3.351067102     0.365479065  0.365479065  0.365479065

VASP's OUTCAR for GaFe3, relaxed in r2SCAN+D3(BJ)
  FREE ENERGIE OF THE ION-ELECTRON SYSTEM (eV)
  ---------------------------------------------------
  free  energy   TOTEN  =       -59.6392805582 eV
  energy  without entropy=      -59.6330195767  energy(sigma->0) =      -59.63615007
 Edisp (eV)   -0.70249
  in kB     -47.36882   -47.36882   -47.36882    -0.00000    -0.00000     0.00000
  external pressure =      -47.37 kB  Pullay stress =        0.00 kB
 VOLUME and BASIS-vectors are now :
 -----------------------------------------------------------------------------
  energy-cutoff  :      600.00
  volume of cell :       47.63
      direct lattice vectors                 reciprocal lattice vectors
     3.624993561  0.000000000  0.000000000     0.275862559  0.000000000  0.000000000
     0.000000000  3.624993561  0.000000000     0.000000000  0.275862559  0.000000000
     0.000000000  0.000000000  3.624993561     0.000000000  0.000000000  0.275862559
  length of vectors
     3.624993561  3.624993561  3.624993561     0.275862559  0.275862559  0.275862559

VASP's OUTCAR for GaFe3, relaxed in r2SCAN+D4
  FREE ENERGIE OF THE ION-ELECTRON SYSTEM (eV)
  ---------------------------------------------------
  free  energy   TOTEN  =       -59.49931444 eV
  energy  without entropy=      -59.49309701  energy(sigma->0) =      -59.49620573
  Edisp (eV):   -0.56006
  in kB     -49.07228   -49.07228   -49.07228     0.00000    -0.00000    -0.00000
  external pressure =      -49.07 kB  Pullay stress =        0.00 kB
 VOLUME and BASIS-vectors are now :
 -----------------------------------------------------------------------------
  energy-cutoff  :      600.00
  volume of cell :       47.88
      direct lattice vectors                 reciprocal lattice vectors
     3.631098692  0.000000000  0.000000000     0.275398739  0.000000000  0.000000000
     0.000000000  3.631098692  0.000000000     0.000000000  0.275398739  0.000000000
     0.000000000  0.000000000  3.631098692     0.000000000  0.000000000  0.275398739
  length of vectors
     3.631098692  3.631098692  3.631098692     0.275398739  0.275398739  0.275398739

VASP's OUTCAR for GaFeCo2, relaxed in r2SCAN+D3(BJ)
  FREE ENERGIE OF THE ION-ELECTRON SYSTEM (eV)
  ---------------------------------------------------
  free  energy   TOTEN  =       -57.6878081282 eV
  energy  without entropy=      -57.6826974945  energy(sigma->0) =      -57.68525281
 Edisp (eV)   -0.78457
  in kB     -43.57439   -43.57439   -43.57439     0.00000     0.00000     0.00000
  external pressure =      -43.57 kB  Pullay stress =        0.00 kB
 VOLUME and BASIS-vectors are now :
 -----------------------------------------------------------------------------
  energy-cutoff  :      600.00
  volume of cell :       44.97
      direct lattice vectors                 reciprocal lattice vectors
    -0.000000000  2.822551607  2.822551607    -0.177144680  0.177144680  0.177144680
     2.822551607 -0.000000000  2.822551607     0.177144680 -0.177144680  0.177144680
     2.822551607  2.822551607 -0.000000000     0.177144680  0.177144680 -0.177144680
  length of vectors
     3.991690763  3.991690763  3.991690763     0.306823585  0.306823585  0.306823585

VASP's OUTCAR for GaFeCo2, relaxed in r2SCAN+D4
  FREE ENERGIE OF THE ION-ELECTRON SYSTEM (eV)
  ---------------------------------------------------
  free  energy   TOTEN  =       -57.5396453545 eV
  energy  without entropy=      -57.5343973735  energy(sigma->0) =      -57.53702136
  Edisp (eV):   -0.63343
  in kB     -43.19864   -43.19864   -43.19864    -0.00000    -0.00000     0.00000
  external pressure =      -43.20 kB  Pullay stress =        0.00 kB
 VOLUME and BASIS-vectors are now :
 -----------------------------------------------------------------------------
  energy-cutoff  :      600.00
  volume of cell :       45.16
      direct lattice vectors                 reciprocal lattice vectors
    -0.000000000  2.826491740  2.826491740    -0.176897740  0.176897740  0.176897740
     2.826491740 -0.000000000  2.826491740     0.176897740 -0.176897740  0.176897740
     2.826491740  2.826491740 -0.000000000     0.176897740  0.176897740 -0.176897740
  length of vectors
     3.997262953  3.997262953  3.997262953     0.306395873  0.306395873  0.306395873

VASP's OUTCAR for Cs8Ga5H15, relaxed in r2SCAN+D3(BJ)
  FREE ENERGIE OF THE ION-ELECTRON SYSTEM (eV)
  ---------------------------------------------------
  free  energy   TOTEN  =      -665.3719403335 eV
  energy  without entropy=     -665.3719403335  energy(sigma->0) =     -665.37194033
 Edisp (eV)   -3.15278
  in kB      -1.73293    -1.73293    -1.73293     0.00000    -0.00000     0.00000
  external pressure =       -1.73 kB  Pullay stress =        0.00 kB
 VOLUME and BASIS-vectors are now :
 -----------------------------------------------------------------------------
  energy-cutoff  :      600.00
  volume of cell :     1248.83
      direct lattice vectors                 reciprocal lattice vectors
    -0.000000000  8.547201430  8.547201430    -0.058498680  0.058498680  0.058498680
     8.547201430 -0.000000000  8.547201430     0.058498680 -0.058498680  0.058498680
     8.547201430  8.547201430 -0.000000000     0.058498680  0.058498680 -0.058498680
  length of vectors
    12.087568182 12.087568182 12.087568182     0.101322686  0.101322686  0.101322686

VASP's OUTCAR for Cs8Ga5H15, relaxed in r2SCAN+D4
  FREE ENERGIE OF THE ION-ELECTRON SYSTEM (eV)
  ---------------------------------------------------
  free  energy   TOTEN  =      -664.7688583198 eV
  energy  without entropy=     -664.7688583198  energy(sigma->0) =     -664.76885832
  Edisp (eV):   -2.52357
  in kB      -1.83179    -1.83179    -1.83179     0.00000    -0.00000     0.00000
  external pressure =       -1.83 kB  Pullay stress =        0.00 kB
 VOLUME and BASIS-vectors are now :
 -----------------------------------------------------------------------------
  energy-cutoff  :      600.00
  volume of cell :     1262.78
      direct lattice vectors                 reciprocal lattice vectors
    -0.000000000  8.578917719  8.578917719    -0.058282410  0.058282410  0.058282410
     8.578917719 -0.000000000  8.578917719     0.058282410 -0.058282410  0.058282410
     8.578917719  8.578917719 -0.000000000     0.058282410  0.058282410 -0.058282410
  length of vectors
    12.132421788 12.132421788 12.132421788     0.100948095  0.100948095  0.100948095

VASP's OUTCAR for ScGa6Fe6, relaxed in r2SCAN+D3(BJ)
  FREE ENERGIE OF THE ION-ELECTRON SYSTEM (eV)
  ---------------------------------------------------
  free  energy   TOTEN  =      -182.40839679 eV
  energy  without entropy=     -182.37962216  energy(sigma->0) =     -182.39400948
 Edisp (eV)   -2.32681
  in kB     -27.49626   -26.08054   -31.09413     0.00000     0.00000     0.00000
  external pressure =      -28.22 kB  Pullay stress =        0.00 kB
 VOLUME and BASIS-vectors are now :
 -----------------------------------------------------------------------------
  energy-cutoff  :      600.00
  volume of cell :      176.75
      direct lattice vectors                 reciprocal lattice vectors
     4.939587000  0.000000000 -0.000000000     0.202446075  0.119042857  0.000000000
    -2.469793500  4.200168000  4.259674000     0.000000000  0.119042857  0.117379875
     2.469793500 -4.200168000  4.259674000     0.000000000 -0.119042857  0.117379875
  length of vectors
     4.939587000  6.471948219  6.471948219     0.234852326  0.167180253  0.167180253

VASP's OUTCAR for ScGa6Fe6, relaxed in r2SCAN+D4
  FREE ENERGIE OF THE ION-ELECTRON SYSTEM (eV)
  ---------------------------------------------------
  free  energy   TOTEN  =      -182.03821320 eV
  energy  without entropy=     -182.00992882  energy(sigma->0) =     -182.02407101
  Edisp (eV):   -1.94564
  in kB     -28.22128   -27.31327   -31.64778     0.00000     0.00000     0.00000
  external pressure =      -29.06 kB  Pullay stress =        0.00 kB
 VOLUME and BASIS-vectors are now :
 -----------------------------------------------------------------------------
  energy-cutoff  :      600.00
  volume of cell :      177.70
      direct lattice vectors                 reciprocal lattice vectors
     4.947843433  0.000000000  0.000000000     0.202108255  0.118803851  0.000000000
    -2.473921716  4.208617771  4.266745471    -0.000000000  0.118803851  0.117185336
     2.473921716 -4.208617771  4.266745471     0.000000000 -0.118803851  0.117185336
  length of vectors
     4.947843433  6.483661706  6.483661706     0.234439975  0.166873479  0.166873479

VASP's OUTCAR for ScGa6Fe6, relaxed in r2SCAN+rVV10
  FREE ENERGIE OF THE ION-ELECTRON SYSTEM (eV)
  ---------------------------------------------------
  free  energy   TOTEN  =      -174.64752401 eV
  energy  without entropy=     -174.61946246  energy(sigma->0) =     -174.63349323
  in kB     -27.58312   -25.60328   -30.37456     0.00000     0.00000     0.00000
  external pressure =      -27.85 kB  Pullay stress =        0.00 kB
 VOLUME and BASIS-vectors are now :
 -----------------------------------------------------------------------------
  energy-cutoff  :      600.00
  volume of cell :      177.65
      direct lattice vectors                 reciprocal lattice vectors
     4.948770327 -0.000000000 -0.000000000     0.202070400  0.118834469 -0.000000000
    -2.474385164  4.207533405  4.265923050     0.000000000  0.118834469  0.117207928
     2.474385164 -4.207533405  4.265923050    -0.000000000 -0.118834469  0.117207928
  length of vectors
     4.948770327  6.482593521  6.482593521     0.234422861  0.166911142  0.166911142

VASP's OUTCAR for ScGa2Co, relaxed in r2SCAN+D3(BJ)
  FREE ENERGIE OF THE ION-ELECTRON SYSTEM (eV)
  ---------------------------------------------------
  free  energy   TOTEN  =      -107.84609353 eV
  energy  without entropy=     -107.81502535  energy(sigma->0) =     -107.83055944
 Edisp (eV)   -1.58286
  in kB     -17.40345   -13.80344   -18.31344     0.00000     0.00000     0.00000
  external pressure =      -16.51 kB  Pullay stress =        0.00 kB
 VOLUME and BASIS-vectors are now :
 -----------------------------------------------------------------------------
  energy-cutoff  :      600.00
  volume of cell :      119.81
      direct lattice vectors                 reciprocal lattice vectors
    -3.966503938 -0.000000000  0.000000000    -0.252111183 -0.106987278 -0.000000000
    -1.983251969  4.673452869  0.000000000     0.000000000  0.213974555  0.000000000
     0.000000000  0.000000000 -6.463252962    -0.000000000  0.000000000 -0.154720851
  length of vectors
     3.966503938  5.076854350  6.463252962     0.273872828  0.213974555  0.154720851

VASP's OUTCAR for ScGa2Co, relaxed in r2SCAN+D4
  FREE ENERGIE OF THE ION-ELECTRON SYSTEM (eV)
  ---------------------------------------------------
  free  energy   TOTEN  =      -107.50170194 eV
  energy  without entropy=     -107.47053512  energy(sigma->0) =     -107.48611853
  Edisp (eV):   -1.23119
  in kB     -18.23143   -14.56977   -18.93623     0.00000     0.00000     0.00000
  external pressure =      -17.25 kB  Pullay stress =        0.00 kB
 VOLUME and BASIS-vectors are now :
 -----------------------------------------------------------------------------
  energy-cutoff  :      600.00
  volume of cell :      120.40
      direct lattice vectors                 reciprocal lattice vectors
    -3.971212692 -0.000000000  0.000000000    -0.251812249 -0.106772542 -0.000000000
    -1.985606346  4.682851905  0.000000000     0.000000000  0.213545083  0.000000000
     0.000000000  0.000000000 -6.474435826    -0.000000000  0.000000000 -0.154453612
  length of vectors
     3.971212692  5.086426499  6.474435826     0.273513774  0.213545083  0.154453612

VASP's OUTCAR for ScGa2Co, relaxed in r2SCAN+rVV10
  FREE ENERGIE OF THE ION-ELECTRON SYSTEM (eV)
  ---------------------------------------------------
  free  energy   TOTEN  =      -103.0286528134 eV
  energy  without entropy=     -102.9973654463  energy(sigma->0) =     -103.01300913
  in kB      -18.7704442    -14.2320078    -18.8557358      0.0000000      0.0000000      0.0000000
  external PRESSURE =     -17.2860626 kB  Pullay stress =       0.0000000 kB
 VOLUME and BASIS-vectors are now :
 -----------------------------------------------------------------------------
  energy-cutoff  :      600.00
  volume of cell :      120.77
      direct lattice vectors                 reciprocal lattice vectors
    -3.974678976  0.000000000  0.000000000    -0.251592646 -0.106652278  0.000000000
    -1.987339488  4.688132393  0.000000000     0.000000000  0.213304556  0.000000000
     0.000000000  0.000000000 -6.481475979     0.000000000  0.000000000 -0.154285845
  length of vectors
     3.974678976  5.091964609  6.481475979     0.273264648  0.213304556  0.154285845

VASP's OUTCAR for Cs, relaxed in r2SCAN+D3(BJ)
  FREE ENERGIE OF THE ION-ELECTRON SYSTEM (eV)
  ---------------------------------------------------
  free  energy   TOTEN  =       -26.7347054990 eV
  energy  without entropy=      -26.7281979169  energy(sigma->0) =      -26.73145171
 Edisp (eV)   -0.03995
  in kB       0.07877     0.07877     0.07877    -0.00000    -0.00000    -0.00000
  external pressure =        0.08 kB  Pullay stress =        0.00 kB
 VOLUME and BASIS-vectors are now :
 -----------------------------------------------------------------------------
  energy-cutoff  :      600.00
  volume of cell :      118.58
      direct lattice vectors                 reciprocal lattice vectors
    -3.094897031  3.094897031  3.094897031     0.000000000  0.161556263  0.161556263
     3.094897031 -3.094897031  3.094897031     0.161556263  0.000000000  0.161556263
     3.094897031  3.094897031 -3.094897031     0.161556263  0.161556263  0.000000000
  length of vectors
     5.360518902  5.360518902  5.360518902     0.228475059  0.228475059  0.228475059

VASP's OUTCAR for Cs, relaxed in r2SCAN+D4
  FREE ENERGIE OF THE ION-ELECTRON SYSTEM (eV)
  ---------------------------------------------------
  free  energy   TOTEN  =       -26.7121281931 eV
  energy  without entropy=      -26.7054446862  energy(sigma->0) =      -26.70878644
  Edisp (eV):   -0.01674
  in kB       0.09725     0.09725     0.09725     0.00000    -0.00000    -0.00000
  external pressure =        0.10 kB  Pullay stress =        0.00 kB
 VOLUME and BASIS-vectors are now :
 -----------------------------------------------------------------------------
  energy-cutoff  :      600.00
  volume of cell :      120.40
      direct lattice vectors                 reciprocal lattice vectors
    -3.110716967  3.110716967  3.110716967     0.000000000  0.160734649  0.160734649
     3.110716967 -3.110716967  3.110716967     0.160734649  0.000000000  0.160734649
     3.110716967  3.110716967 -3.110716967     0.160734649  0.160734649  0.000000000
  length of vectors
     5.387919836  5.387919836  5.387919836     0.227313121  0.227313121  0.227313121

VASP's OUTCAR for ScGaCo, relaxed in r2SCAN+D3(BJ)
  FREE ENERGIE OF THE ION-ELECTRON SYSTEM (eV)
  ---------------------------------------------------
  free  energy   TOTEN  =      -166.70817087 eV
  energy  without entropy=     -166.66544628  energy(sigma->0) =     -166.68680858
 Edisp (eV)   -2.40855
  in kB     -21.67011   -18.24354   -16.12845     0.00000    -0.00000     0.00000
  external pressure =      -18.68 kB  Pullay stress =        0.00 kB
 VOLUME and BASIS-vectors are now :
 -----------------------------------------------------------------------------
  energy-cutoff  :      600.00
  volume of cell :      182.03
      direct lattice vectors                 reciprocal lattice vectors
     0.000000000  4.190898383  0.000000000     0.000000000  0.238612323  0.000000000
     0.000000000  0.000000000  6.553325045     0.000000000  0.000000000  0.152594293
     6.627725575  0.000000000  0.000000000     0.150881323  0.000000000  0.000000000
  length of vectors
     4.190898383  6.553325045  6.627725575     0.238612323  0.152594293  0.150881323

VASP's OUTCAR for ScGaCo, relaxed in r2SCAN+D4
  FREE ENERGIE OF THE ION-ELECTRON SYSTEM (eV)
  ---------------------------------------------------
  free  energy   TOTEN  =      -165.99948759 eV
  energy  without entropy=     -165.95655006  energy(sigma->0) =     -165.97801883
  Edisp (eV):   -1.68621
  in kB     -21.89540   -18.84530   -17.16060     0.00000     0.00000     0.00000
  external pressure =      -19.30 kB  Pullay stress =        0.00 kB
 VOLUME and BASIS-vectors are now :
 -----------------------------------------------------------------------------
  energy-cutoff  :      600.00
  volume of cell :      183.22
      direct lattice vectors                 reciprocal lattice vectors
     0.000000000  4.197636000  0.000000000     0.000000000  0.238229327  0.000000000
     0.000000000  0.000000000  6.567926000     0.000000000  0.000000000  0.152255065
     6.645782000  0.000000000  0.000000000     0.150471382  0.000000000  0.000000000
  length of vectors
     4.197636000  6.567926000  6.645782000     0.238229327  0.152255065  0.150471382

VASP's OUTCAR for ScGaCo, relaxed in r2SCAN+rVV10
  FREE ENERGIE OF THE ION-ELECTRON SYSTEM (eV)
  ---------------------------------------------------
  free  energy   TOTEN  =      -159.5712830267 eV
  energy  without entropy=     -159.5283269382  energy(sigma->0) =     -159.54980498
  in kB      -23.0274948    -19.9092838    -17.7023864      0.0000000     -0.0000000      0.0000000
  external PRESSURE =     -20.2130550 kB  Pullay stress =       0.0000000 kB
 VOLUME and BASIS-vectors are now :
 -----------------------------------------------------------------------------
  energy-cutoff  :      600.00
  volume of cell :      183.60
      direct lattice vectors                 reciprocal lattice vectors
     0.000000000  4.199655082  0.000000000     0.000000000  0.238114793  0.000000000
     0.000000000  0.000000000  6.573433392     0.000000000  0.000000000  0.152127502
     6.650701620  0.000000000  0.000000000     0.150360076  0.000000000  0.000000000
  length of vectors
     4.199655082  6.573433392  6.650701620     0.238114793  0.152127502  0.150360076

VASP's OUTCAR for Sc3Ga5Co, relaxed in r2SCAN+D3(BJ)
  FREE ENERGIE OF THE ION-ELECTRON SYSTEM (eV)
  ---------------------------------------------------
  free  energy   TOTEN  =      -120.7791724566 eV
  energy  without entropy=     -120.7605831784  energy(sigma->0) =     -120.76987782
 Edisp (eV)   -1.75543
  in kB     -11.42219   -11.42219   -16.38335     0.00000    -0.00000     0.00000
  external pressure =      -13.08 kB  Pullay stress =        0.00 kB
 VOLUME and BASIS-vectors are now :
 -----------------------------------------------------------------------------
  energy-cutoff  :      600.00
  volume of cell :      147.64
      direct lattice vectors                 reciprocal lattice vectors
     0.000000000  0.000000000  4.004467587     0.000000000  0.000000000  0.249721087
     6.524789512 -0.000000000  0.000000000     0.153261649  0.088485654  0.000000000
    -3.262394756  5.650633472  0.000000000     0.000000000  0.176971309  0.000000000
  length of vectors
     4.004467587  6.524789512  6.524789512     0.249721087  0.176971309  0.176971309

VASP's OUTCAR for Sc3Ga5Co, relaxed in r2SCAN+D4
  FREE ENERGIE OF THE ION-ELECTRON SYSTEM (eV)
  ---------------------------------------------------
  free  energy   TOTEN  =      -120.3661515410 eV
  energy  without entropy=     -120.3474202594  energy(sigma->0) =     -120.35678590
  Edisp (eV):   -1.33347
  in kB     -11.62788   -11.62788   -16.97741     0.00000    -0.00000     0.00000
  external pressure =      -13.41 kB  Pullay stress =        0.00 kB
 VOLUME and BASIS-vectors are now :
 -----------------------------------------------------------------------------
  energy-cutoff  :      600.00
  volume of cell :      148.53
      direct lattice vectors                 reciprocal lattice vectors
     0.000000000  0.000000000  4.013086645     0.000000000  0.000000000  0.249184752
     6.537362689 -0.000000000  0.000000000     0.152966884  0.088315472  0.000000000
    -3.268681344  5.661522162  0.000000000     0.000000000  0.176630943  0.000000000
  length of vectors
     4.013086645  6.537362689  6.537362689     0.249184752  0.176630943  0.176630943

VASP's OUTCAR for Fe8Co, relaxed in r2SCAN+D3(BJ)
  FREE ENERGIE OF THE ION-ELECTRON SYSTEM (eV)
  ---------------------------------------------------
  free  energy   TOTEN  =      -141.7493815427 eV
  energy  without entropy=     -141.7197304673  energy(sigma->0) =     -141.73455601
 Edisp (eV)   -1.51834
  in kB     -57.28760   -57.28760   -58.69216    -0.00000     0.00000     0.00000
  external pressure =      -57.76 kB  Pullay stress =        0.00 kB
 VOLUME and BASIS-vectors are now :
 -----------------------------------------------------------------------------
  energy-cutoff  :      600.00
  volume of cell :      102.84
      direct lattice vectors                 reciprocal lattice vectors
     0.000000000  0.000000000 -2.841979973    -0.117549231 -0.000000000 -0.351867363
     4.253536978 -4.253536978 -1.420989987     0.117549231 -0.117549231 -0.000000000
    -4.253536978 -4.253536978  1.420989987    -0.117549231 -0.117549231 -0.000000000
  length of vectors
     2.841979973  6.180968062  6.180968062     0.370983104  0.166239716  0.166239716

VASP's OUTCAR for Fe8Co, relaxed in r2SCAN+D4
  FREE ENERGIE OF THE ION-ELECTRON SYSTEM (eV)
  ---------------------------------------------------
  free  energy   TOTEN  =      -141.32468520 eV
  energy  without entropy=     -141.29438551  energy(sigma->0) =     -141.30953535
  Edisp (eV):   -1.08925
  in kB     -52.19214   -52.19214   -52.13688     0.00000     0.00000     0.00000
  external pressure =      -52.17 kB  Pullay stress =        0.00 kB
 VOLUME and BASIS-vectors are now :
 -----------------------------------------------------------------------------
  energy-cutoff  :      600.00
  volume of cell :      103.09
      direct lattice vectors                 reciprocal lattice vectors
     0.000000000  0.000000000 -2.839812711    -0.117357871 -0.000000000 -0.352135898
     4.260472659 -4.260472659 -1.419906355     0.117357871 -0.117357871 -0.000000000
    -4.260472659 -4.260472659  1.419906355    -0.117357871 -0.117357871 -0.000000000
  length of vectors
     2.839812711  6.190265634  6.190265634     0.371177263  0.165969093  0.165969093

VASP's OUTCAR for Fe8Co, relaxed in r2SCAN+rVV10
  FREE ENERGIE OF THE ION-ELECTRON SYSTEM (eV)
  ---------------------------------------------------
  free  energy   TOTEN  =      -136.43698086 eV
  energy  without entropy=     -136.40631535  energy(sigma->0) =     -136.42164811
  in kB     -59.95374   -59.95374   -60.39505     0.00000     0.00000     0.00000
  external pressure =      -60.10 kB  Pullay stress =        0.00 kB
 VOLUME and BASIS-vectors are now :
 -----------------------------------------------------------------------------
  energy-cutoff  :      600.00
  volume of cell :      103.25
      direct lattice vectors                 reciprocal lattice vectors
     0.000000000  0.000000000 -2.842899000    -0.117335719 -0.000000000 -0.351753615
     4.261277000 -4.261277000 -1.421449500     0.117335719 -0.117335719 -0.000000000
    -4.261277000 -4.261277000  1.421449500    -0.117335719 -0.117335719 -0.000000000
  length of vectors
     2.842899000  6.191726901  6.191726901     0.370807600  0.165937765  0.165937765

VASP's OUTCAR for Sc2GaH2, relaxed in r2SCAN+D3(BJ)
  FREE ENERGIE OF THE ION-ELECTRON SYSTEM (eV)
  ---------------------------------------------------
  free  energy   TOTEN  =       -50.4586327477 eV
  energy  without entropy=      -50.4510193344  energy(sigma->0) =      -50.45482604
 Edisp (eV)   -0.69425
  in kB      -7.52785    -7.52785   -16.33553     0.00000     0.00000     0.00000
  external pressure =      -10.46 kB  Pullay stress =        0.00 kB
 VOLUME and BASIS-vectors are now :
 -----------------------------------------------------------------------------
  energy-cutoff  :      600.00
  volume of cell :       63.10
      direct lattice vectors                 reciprocal lattice vectors
     0.000000000 -3.305444247  0.000000000     0.000000000 -0.302531196  0.086579664
    -3.305444247  0.000000000  0.000000000    -0.302531196  0.000000000 -0.086579664
     1.652722123 -1.652722123 -5.775028194     0.000000000  0.000000000 -0.173159328
  length of vectors
     3.305444247  3.305444247  6.230082783     0.314676282  0.314676282  0.173159328

VASP's OUTCAR for Sc2GaH2, relaxed in r2SCAN+D4
  FREE ENERGIE OF THE ION-ELECTRON SYSTEM (eV)
  ---------------------------------------------------
  free  energy   TOTEN  =       -50.2767838583 eV
  energy  without entropy=      -50.2691177712  energy(sigma->0) =      -50.27295081
  Edisp (eV):   -0.50955
  in kB      -6.87251    -6.87251   -16.03773     0.00000     0.00000     0.00000
  external pressure =       -9.93 kB  Pullay stress =        0.00 kB
 VOLUME and BASIS-vectors are now :
 -----------------------------------------------------------------------------
  energy-cutoff  :      600.00
  volume of cell :       63.44
      direct lattice vectors                 reciprocal lattice vectors
     0.000000000 -3.308769933  0.000000000     0.000000000 -0.302227118  0.086286124
    -3.308769933  0.000000000  0.000000000    -0.302227118  0.000000000 -0.086286124
     1.654384967 -1.654384967 -5.794674490     0.000000000  0.000000000 -0.172572247
  length of vectors
     3.308769933  3.308769933  6.249178481     0.314303239  0.314303239  0.172572247

VASP's OUTCAR for Sc2GaH2, relaxed in r2SCAN+rVV10
  FREE ENERGIE OF THE ION-ELECTRON SYSTEM (eV)
  ---------------------------------------------------
  free  energy   TOTEN  =       -48.76745882 eV
  energy  without entropy=      -48.75981993  energy(sigma->0) =      -48.76363937
  in kB      -6.42012    -6.42012   -15.49015     0.00000     0.00000     0.00000
  external pressure =       -9.44 kB  Pullay stress =        0.00 kB
 VOLUME and BASIS-vectors are now :
 -----------------------------------------------------------------------------
  energy-cutoff  :      600.00
  volume of cell :       63.72
      direct lattice vectors                 reciprocal lattice vectors
     0.000000000 -3.315062245 -0.000000000     0.000000000 -0.301653461  0.086234739
    -3.315062245 -0.000000000 -0.000000000    -0.301653461  0.000000000 -0.086234739
     1.657531122 -1.657531122 -5.798127348     0.000000000  0.000000000 -0.172469479
  length of vectors
     3.315062245  3.315062245  6.254046657     0.313737535  0.313737535  0.172469479
